# The defects' optical transitions: MnSnOF6, polymorph S3

The nominal charges in MnSnOF6 are Mn +4, Sn +4, O -2 and F -1.

Light moves an electron faster than the atoms can follow. So a defect absorbs at its level's distance from a band plus the energy by which its new charge then relaxes, and emits at that distance less the relaxation of its old one. Each of those relaxation energies needs one charge calculated with the atoms where the other charge had left them.

The supercell of 108 atoms, the settings of VASP's r²SCAN+rVV10+U, the formation energy and the crystal's chemical potentials are those of the native point defects. There the perfect cell's energy was −1001.9358 eV, and the band edges gave E_v = 0.295 eV and a gap of 2.52 eV.

In such a cell the atoms screen the old charge q′, and only the electrons screen the new one, q. A unit charge's images cost 0.7978 eV with the electronic permittivity (the mean over directions of the one that DFT gave for the dielectric response, with principal values of 2.14, 2.14 and 2.14) and 0.2948 eV with the static one, so the relaxed atoms hold a charge p = −q′(1 − 0.2948/0.7978). After Gake, Kumagai, Freysoldt and Oba, the correction is then the old charge's own, less 0.7978(q′ + p)², plus 0.7978(q + p)², less (q + p)C + (q − q′)C′. C is the constant by which the sudden change of potential at the far atoms differs from a point charge's, and C′ is the old charge's such constant, from its table. That point charge is put on the atom with the largest share of the orbital, if that is over a quarter, and otherwise on the defect. A transition's error bar has those two constants' scatter and the two states' change with k. Levels in the gap were taken with common defects first. The list needn't be complete, and some of its defects may be rare.

## The O-on-F antisite (0/−1)

Among the native defects, the two relaxed states gave these values.

| State | E_defect − E_perfect (eV) | Far atoms' constant (V) | E_corr (eV) | E_f against the pure elements, at E_F = 0 (eV) |
|---|---|---|---|---|
| O-on-F antisite at 0 | 0.233 | 0.000 | 0.000 | 3.05 |
| O-on-F antisite at −1 | 1.664 | −0.018 | 0.277 | 4.46 |

At charge 0, with the atoms of charge −1, VASP ended with these iterations and levels, in eV.

```
       N       E                     dE             d eps       ncg     rms          rms(c)
DAV:   1    -0.100099963285E+04   -0.10010E+04   -0.45389E-03  1144   0.767E-02    0.141E+00
DAV:   2    -0.100099897395E+04    0.65890E-03   -0.12007E-03  1040   0.466E-02    0.536E-01
DAV:   3    -0.100099909580E+04   -0.12185E-03   -0.17140E-04  1024   0.224E-02
   1 F= -.10009991E+04 E0= -.10009956E+04  d E =-.705210E-02  mag=     9.0000

  free  energy   TOTEN  =     -1000.99909580 eV
  energy  without entropy=    -1000.99204370  energy(sigma->0) =    -1000.99556975

 spin component 1
 k-point     1 :       0.2300   -0.2300   -0.2080
  band No.  band energies     occupation
    449       0.2377      1.00000
    450       0.2922      1.00000
    451       0.3106      1.00000
    452       0.3724      1.00000
    453       0.4109      1.00000
    454       0.4254      1.00000
    455       2.8066      0.00000
    456       2.8295      0.00000
    457       3.9902      0.00000
    458       4.3473      0.00000
    459       4.3574      0.00000
    460       4.4447      0.00000
 spin component 2
 k-point     1 :       0.2300   -0.2300   -0.2080
  band No.  band energies     occupation
    440      -0.0443      1.00000
    441      -0.0165      1.00000
    442       0.0415      1.00000
    443       0.0710      1.00000
    444       0.1303      1.00000
    445       0.1922      0.83387
    446       0.2196      0.16613
    447       2.2960      0.00000
    448       2.3203      0.00000
    449       2.5708      0.00000
    450       2.5865      0.00000
    451       2.8459      0.00000
```

This single point took 45 min of wall time on 16 CPU cores. Its potentials at the atoms were these, and are compared with those of the old charge's relaxed cell. Its atoms are O 1 to 13, F 14 to 84, Mn 85 to 96 and Sn 97 to 108.

```
       1 -80.2100       2 -80.1728       3 -77.2646       4 -80.3152       5 -80.3204
       6 -80.2882       7 -80.2419       8 -80.6467       9 -80.5980      10 -80.4144
      11 -80.3506      12 -80.8719      13 -80.8245      14 -82.3456      15 -82.9917
      16 -82.4877      17 -82.3868      18 -82.3213      19 -82.2778      20 -82.4459
      21 -82.4359      22 -82.2293      23 -82.2395      24 -82.1993      25 -82.2028
      26 -82.3418      27 -82.2164      28 -82.5010      29 -82.2408      30 -82.1804
      31 -82.4235      32 -82.2946      33 -82.0927      34 -82.2889      35 -82.2914
      36 -82.2935      37 -82.2095      38 -82.2312      39 -82.3094      40 -82.0092
      41 -82.1089      42 -82.6707      43 -82.2572      44 -82.3042      45 -82.1953
      46 -82.4622      47 -82.3194      48 -82.2351      49 -82.2049      50 -82.1918
      51 -82.2175      52 -82.1613      53 -82.1443      54 -82.3084      55 -82.1450
      56 -82.1685      57 -82.1526      58 -82.2268      59 -82.1399      60 -82.4818
      61 -82.4379      62 -82.4040      63 -82.4392      64 -82.1919      65 -82.2747
      66 -82.5325      67 -82.1911      68 -82.5866      69 -82.3678      70 -82.2220
      71 -82.7909      72 -82.1847      73 -82.3335      74 -82.2812      75 -82.2826
      76 -82.3218      77 -82.3985      78 -82.2951      79 -82.4529      80 -82.3886
      81 -82.3730      82 -82.2756      83 -82.3047      84 -82.2420      85 -77.4100
      86 -76.9836      87 -77.0950      88 -77.0393      89 -77.4119      90 -77.4806
      91 -77.3841      92 -76.9995      93 -77.1396      94 -76.9230      95 -79.5317
      96 -77.3827      97-110.9549      98-111.2157      99-110.9529     100-110.9643
     101-111.1388     102-111.0060     103-110.9968     104-110.9174     105-111.2510
     106-111.1207     107-111.0112     108-111.0230
```

Here p = 0.631, and C = 0.164 V with a scatter of 0.164 V, so the correction is 0.277 − 0.7978 × (−0.369)² + 0.7978 × (0.631)² − (0.631)(0.164) − (+1)(−0.018) = +0.400 eV. Charge 0 then relaxes by (−1000.9956 + (0.400)) − (−1001.7028 + (0.000)) = 1.11 eV. At these atoms the hole is spread widely enough to count as a band's, so the defect's own relaxation energy may be larger than this.

At charge −1, with the atoms of charge 0, VASP ended with these iterations and levels, in eV.

```
       N       E                     dE             d eps       ncg     rms          rms(c)
DAV:   1    -0.999500654221E+03   -0.99950E+03   -0.17720E-02  1240   0.158E-01    0.159E+00
DAV:   2    -0.999501114353E+03   -0.46013E-03   -0.62415E-03  1160   0.898E-02    0.240E+00
DAV:   3    -0.999497485703E+03    0.36286E-02   -0.11945E-03  1112   0.581E-02    0.153E+00
DAV:   4    -0.999498562826E+03   -0.10771E-02   -0.16305E-03  1056   0.397E-02
   1 F= -.99949856E+03 E0= -.99949553E+03  d E =-.606737E-02  mag=    -8.0000

  free  energy   TOTEN  =      -999.49856283 eV
  energy  without entropy=     -999.49249545  energy(sigma->0) =     -999.49552914

 spin component 1
 k-point     1 :       0.2300   -0.2300   -0.2080
  band No.  band energies     occupation
    441       0.2257      1.00000
    442       0.2852      1.00000
    443       0.3667      1.00000
    444       0.3796      1.00000
    445       0.7921      1.00000
    446       0.9327      1.00000
    447       3.9534      0.00000
    448       4.3168      0.00000
    449       4.6443      0.00000
    450       4.7261      0.00000
    451       4.7775      0.00000
    452       4.9003      0.00000
 spin component 2
 k-point     1 :       0.2300   -0.2300   -0.2080
  band No.  band energies     occupation
    449       0.2895      1.00000
    450       0.3950      1.00000
    451       0.6175      1.00000
    452       1.5109      1.00000
    453       1.8810      1.00000
    454       2.7984      0.86798
    455       2.8300      0.13144
    456       2.8601      0.00058
    457       2.8850      0.00000
    458       2.8960      0.00000
    459       2.9179      0.00000
    460       2.9307      0.00000
```

This single point took 66 min of wall time on 16 CPU cores. Its potentials at the atoms were these, and are compared with those of the old charge's relaxed cell. Its atoms are O 1 to 13, F 14 to 84, Mn 85 to 96 and Sn 97 to 108.

```
       1 -80.0915       2 -80.0636       3 -74.8829       4 -80.3288       5 -80.3077
       6 -80.1833       7 -80.1619       8 -79.8708       9 -79.8570      10 -80.2468
      11 -80.2097      12 -79.6085      13 -79.4646      14 -82.3925      15 -81.9288
      16 -82.2890      17 -82.3496      18 -81.7983      19 -82.6515      20 -82.2883
      21 -82.1985      22 -82.3524      23 -82.5885      24 -82.5712      25 -82.4540
      26 -82.5789      27 -82.4889      28 -82.1622      29 -82.4318      30 -82.5557
      31 -82.3022      32 -82.5050      33 -82.4564      34 -81.7307      35 -82.5541
      36 -82.4664      37 -82.3633      38 -82.4574      39 -82.4251      40 -81.9231
      41 -82.3399      42 -81.7283      43 -82.5573      44 -82.3826      45 -82.4497
      46 -82.4165      47 -82.3203      48 -82.4854      49 -82.5547      50 -82.6571
      51 -82.5391      52 -82.5586      53 -82.5428      54 -82.5595      55 -81.7448
      56 -82.5312      57 -82.4857      58 -82.4845      59 -81.6827      60 -82.3541
      61 -82.3153      62 -82.4433      63 -82.3602      64 -82.6327      65 -82.4910
      66 -82.2303      67 -82.6279      68 -81.8956      69 -82.2894      70 -82.6627
      71 -81.8500      72 -82.4080      73 -82.3371      74 -82.4655      75 -82.3149
      76 -82.5727      77 -82.3810      78 -82.5197      79 -82.3586      80 -82.3448
      81 -81.7442      82 -82.6195      83 -82.2944      84 -82.5230      85 -77.1601
      86 -77.2915      87 -77.3924      88 -77.0061      89 -77.4232      90 -77.2900
      91 -77.2709      92 -77.1004      93 -77.0745      94 -77.3485      95 -76.5837
      96 -77.1845      97-110.0347      98-110.9884      99-111.3271     100-111.2299
     101-110.9935     102-111.1722     103-111.3592     104-111.3201     105-110.9838
     106-111.1002     107-111.2490     108-111.0913
```

Here p = 0.000, and C = −0.168 V with a scatter of 0.164 V, so the correction is 0.000 − 0.7978 × (0.000)² + 0.7978 × (−1.000)² − (−1.000)(−0.168) − (−1)(0.000) = +0.630 eV. Charge −1 then relaxes by (−999.4955 + (0.630)) − (−1000.2721 + (0.277)) = 1.13 eV.

The level is the difference of the two formation energies, 4.46 − (3.05) = 1.41 eV above the valence band. A carrier spread out at the other charge's atoms, so the marked energies may be only bounds, with no band shape.

| The carrier comes from or goes to the | Zero-phonon line (eV) | Absorption (eV) | Emission (eV) | Width at 300 K (eV) |
|---|---|---|---|---|
| conduction band | 2.52 − 1.41 = 1.11 | 1.11 + 1.11 = 2.22 ± 0.12 or more | 1.11 − 1.13 = −0.02 ± 0.17 (so no light) |  |
| valence band | 1.41 | 1.41 + 1.13 = 2.54 ± 0.17 | 1.41 − 1.11 = 0.31 ± 0.12 or less |  |

## Limits

Only two points fix each parabola, so a large change of structure is described roughly. No transition's strength was calculated, nor the rate at which it would pass without light, so these are where bands would lie and not how bright they would be. An absorption above the gap would be hidden by the crystal's own. The error bars leave out the cell's size and the functional.
